# More states and competing phases in DFT: MoXeO3

DFT here is VASP in r²SCAN+rVV10.

Mo8O23, as DFT relaxed it:
P2/c; a 13.448, b 3.978, c 16.959, α 90.0, β 106.4, γ 90.0
Mo 4g 0.054 0.586 0.598
Mo 4g 0.184 0.417 0.921
Mo 4g 0.315 0.575 0.755
Mo 4g 0.435 0.427 0.583
O 4g 0.240 0.488 0.837
O 4g 0.300 0.505 0.505
O 4g 0.372 0.503 0.670
O 4g 0.436 0.505 0.836
O 4g 0.434 0.995 0.583
O 2b 0.500 0.500 0.500
O 4g 0.175 0.489 0.173
O 4g 0.090 0.501 0.496
O 4g 0.043 0.492 0.347
O 4g 0.308 0.993 0.254
O 4g 0.179 0.014 0.423
O 4g 0.052 0.983 0.093
Mo has 5 O at 1.72–2.16 Å, not counting any longer bonds.

The relaxation of Mo8O23 on the coarser k-mesh, printed by the script:
step   energy/eV  volume/Å³  force/(eV/Å)  pressure/GPa  cycles
   1  -821.70017    892.844        0.4193        -1.245      20
   2  -821.75244    880.956        0.5846         -0.15      14
   3  -821.85593    869.078        0.5347         1.133      16
   4  -821.99344    875.999        0.2862         0.088      11
   5  -822.00285    867.311        0.2668          0.66      13
   6  -822.05479    863.491        0.4386         0.843      13
   7  -822.04546    858.062        0.2348          1.21      11
   8  -822.08498    866.213        0.2423         0.304      13
   9  -822.09916    865.433        0.1671         0.311      11
  10  -822.10882    866.009        0.0763         0.179      11
  11  -822.11207    866.913        0.0229         0.036      13
  12  -822.57648    866.913         0.636         -0.06       9
  13  -822.68473    870.211        0.2114         0.083      11
  14  -822.61218    870.051        0.7296         0.183      11
  15  -822.70505    870.211         0.274         0.064       9
  16  -820.06297    863.932        4.9091         1.984      13
  17  -822.72038    870.778        0.0876        -0.103      13
  18  -822.72114     870.53        0.0283        -0.016      15

VASP's OSZICAR for Mo8O23, on the final 8×3×2 k-mesh:
       N       E                     dE             d eps       ncg     rms          rms(c)
DAV:   1    -0.824686407814E+03   -0.82469E+03   -0.15469E+01 19140   0.178E+01    0.901E+00
DAV:   2    -0.823088868007E+03    0.15975E+01   -0.73041E+00 21080   0.161E+01    0.586E+00
DAV:   3    -0.822728379615E+03    0.36049E+00   -0.92202E-01 19640   0.544E+00    0.154E+00
DAV:   4    -0.822733108978E+03   -0.47294E-02   -0.18589E-01 19280   0.157E+00    0.650E-01
DAV:   5    -0.822732913423E+03    0.19556E-03   -0.17921E-02 20210   0.793E-01    0.327E-01
DAV:   6    -0.822732802886E+03    0.11054E-03   -0.27329E-03 20480   0.299E-01    0.189E-01
DAV:   7    -0.822732753715E+03    0.49171E-04   -0.94802E-04 19250   0.142E-01    0.798E-02
DAV:   8    -0.822732741698E+03    0.12017E-04   -0.20097E-04 18230   0.711E-02    0.302E-02
DAV:   9    -0.822732739463E+03    0.22345E-05   -0.18633E-05  8880   0.305E-02
   1 F= -.82273274E+03 E0= -.82270855E+03  d E =-.483757E-01

Mo4O11, as DFT relaxed it:
P21/c; a 6.652, b 5.417, c 24.501, α 90.0, β 94.4, γ 90.0
Mo 4e 0.315 0.709 0.542
Mo 4e 0.666 0.724 0.780
Mo 4e 0.007 0.220 0.837
Mo 4e 0.344 0.731 0.899
O 4e 0.778 0.514 0.619
O 4e 0.133 0.054 0.182
O 4e 0.831 0.725 0.719
O 4e 0.496 0.933 0.562
O 4e 0.878 0.271 0.413
O 4e 0.572 0.587 0.450
O 4e 0.834 0.016 0.628
O 4e 0.212 0.741 0.974
O 4e 0.481 0.000 0.246
O 4e 0.824 0.441 0.809
O 4e 0.487 0.223 0.654
Mo has 4 or 6 O at 1.75–2.13 Å, not counting any longer bonds.

The relaxation of Mo4O11 on the coarser k-mesh, printed by the script:
step   energy/eV  volume/Å³  force/(eV/Å)  pressure/GPa  cycles
   1   -807.4109    915.894        0.3911        -1.448      20
   2  -807.67584     896.65        0.2019        -0.607      11
   3  -807.71519    887.864        0.2718        -0.592      14
   4  -807.74063    880.337        0.2957        -0.224      12
   5  -807.73227    877.252         0.214         0.711      11
   6  -807.75824    879.138        0.1242        -0.422      11
   7  -807.73534    880.703        0.1919         0.838      11
   8  -807.76445    880.208        0.0385         0.042      11

VASP's OSZICAR for Mo4O11, on the final 6×5×2 k-mesh:
       N       E                     dE             d eps       ncg     rms          rms(c)
DAV:   1     0.772433354328E+04    0.77243E+04   -0.29264E+05 31245   0.184E+03
DAV:   2     0.917019779835E+02   -0.76326E+04   -0.70637E+04 36270   0.109E+03
DAV:   3    -0.116277703898E+04   -0.12545E+04   -0.12359E+04 49260   0.364E+02
DAV:   4    -0.120626411485E+04   -0.43487E+02   -0.42503E+02 48630   0.853E+01
DAV:   5    -0.120803550429E+04   -0.17714E+01   -0.17078E+01 48990   0.114E+01
DAV:   6    -0.120820201757E+04   -0.16651E+00   -0.16116E+00 48300   0.307E+00    0.872E+01
DAV:   7    -0.833762668617E+03    0.37444E+03   -0.10650E+02 44985   0.532E+01    0.433E+01
DAV:   8    -0.800098846227E+03    0.33664E+02   -0.20808E+02 51015   0.495E+01    0.232E+01
DAV:   9    -0.802713308612E+03   -0.26145E+01   -0.15728E+01 47685   0.155E+01    0.226E+01
DAV:  10    -0.806152474415E+03   -0.34392E+01   -0.30589E+00 50295   0.773E+00    0.211E+01
DAV:  11    -0.807273946311E+03   -0.11215E+01   -0.11347E+01 48675   0.159E+01    0.475E+00
DAV:  12    -0.807841859634E+03   -0.56791E+00   -0.19464E+00 46575   0.418E+00    0.379E+00
DAV:  13    -0.807826982390E+03    0.14877E-01   -0.22618E-01 47130   0.224E+00    0.247E+00
DAV:  14    -0.807843241755E+03   -0.16259E-01   -0.83274E-02 47790   0.955E-01    0.121E+00
DAV:  15    -0.807846387876E+03   -0.31461E-02   -0.92157E-03 48495   0.444E-01    0.426E-01
DAV:  16    -0.807847371270E+03   -0.98339E-03   -0.19002E-03 46755   0.171E-01    0.183E-01
DAV:  17    -0.807847463334E+03   -0.92065E-04   -0.53073E-04 47700   0.992E-02    0.871E-02
DAV:  18    -0.807847587399E+03   -0.12406E-03   -0.37002E-04 45330   0.643E-02    0.661E-02
DAV:  19    -0.807847596469E+03   -0.90700E-05   -0.18476E-05 21405   0.254E-02
   1 F= -.80784760E+03 E0= -.80783417E+03  d E =-.268623E-01  mag=     0.0004

MoO2, as DFT relaxed it:
P21/c; a 5.522, b 4.869, c 5.624, α 90.0, β 120.2, γ 90.0
Mo 4e 0.270 0.992 0.787
O 4e 0.387 0.284 0.624
O 4e 0.110 0.804 0.407
Mo has 6 O at 1.97–2.07 Å; Mo–Mo contacts of 2.47 Å.

The relaxation of MoO2 on the coarser k-mesh, printed by the script:
step   energy/eV  volume/Å³  force/(eV/Å)  pressure/GPa  cycles
   1   -178.6824    131.934        0.0769        -2.393       9
   2  -178.69965    130.556        0.1568         0.551      10
   3  -178.70205     130.71        0.0314          0.07      11
   4   -178.7024    130.739        0.0094        -0.047      12

VASP's OSZICAR for MoO2, on the final 7×7×7 k-mesh:
       N       E                     dE             d eps       ncg     rms          rms(c)
DAV:   1    -0.178849596369E+03   -0.17885E+03   -0.28284E+00 20011   0.160E+01    0.271E+00
DAV:   2    -0.178714568829E+03    0.13503E+00   -0.51864E-01 22400   0.895E+00    0.118E+00
DAV:   3    -0.178709753839E+03    0.48150E-02   -0.45835E-02 21987   0.236E+00    0.569E-01
DAV:   4    -0.178710912790E+03   -0.11590E-02   -0.77886E-03 21136   0.695E-01    0.165E-01
DAV:   5    -0.178710763246E+03    0.14954E-03   -0.97388E-04 22707   0.306E-01    0.458E-02
DAV:   6    -0.178710787902E+03   -0.24657E-04   -0.14730E-04 19584   0.982E-02    0.245E-02
DAV:   7    -0.178710789080E+03   -0.11775E-05   -0.59830E-06 11910   0.240E-02
   1 F= -.17871079E+03 E0= -.17870614E+03  d E =-.929094E-02
